# Charges and bonding: KTlV6Ag2Au2O18, polymorph F3

Calculated with VASP (r²SCAN+rVV10, r²SCAN and HSE06).

The nominal charges in KTlV6Ag2Au2O18 are K +1, Tl +1, V +5, Ag +1, Au +1 and O -2.

Charges and bonding of KTlV6Ag2Au2O18 in polymorph F3
Structure: F3-2 (P1), 60 atoms, standing for 99% of the weight at 300 K
That share includes any other orderings that were assigned to it
Method: Bader basins of the density in r²SCAN with rVV10, by critic2

Bader charges (e) and basin volumes (Å³), as each element's mean (± is the change with lighter settings and to HSE06, and at least 0.01)
K: +0.87 ± 0.01, nominal charge +1, volume 18.0
Tl: +0.85 ± 0.02, nominal charge +1, volume 25.6
V: +2.26 ± 0.07, nominal charge +5, volume 6.8, sites from +2.25 to +2.29
Ag: +0.79 ± 0.01, nominal charge +1, volume 17.6, sites from +0.77 to +0.81
Au: +0.53 ± 0.01, nominal charge +1, volume 24.4, sites from +0.49 to +0.63
O: -1.00 ± 0.02, nominal charge -2, volume 12.8, sites from -1.18 to -0.86
Nominal charges are assumed with the formula, for every polymorph alike, and need not be this structure's oxidation states

Hirshfeld charges (e), as each element's mean
K +0.27, Tl +0.39, V +0.51, Ag +0.38, Au +0.30, O -0.28

Least density on the line between neighbours (e/Å³), as a mean, with their mean distance and the ELF there
V–O: 1.09 at 1.82 Å, ELF 0.27
Au–O: 0.83 at 2.01 Å, ELF 0.22
Ag–O: 0.28 at 2.43 Å, ELF 0.08
Tl–O: 0.17 at 2.73 Å, ELF 0.08
Ag–Au: 0.17 at 3.02 Å, ELF 0.08
Tl–Au: 0.14 at 3.26 Å, ELF 0.12
K–O: 0.10 at 2.76 Å, ELF 0.03
Tl–Tl: 0.05 at 3.80 Å, ELF 0.03

Range of the smooth density's electrostatic energy at the nuclei, among each element's sites (eV; not core levels: no exchange, correlation or one-centre terms)
K 0.07, Tl 0.04, V 0.56, Ag 0.37, Au 0.24, O 0.97

Wall time and hardware
Rough PBE steps, only to start the orbitals (for the charges), in VASP at 600 eV, 60 atoms of F3-2 (P1), 8 k-points, 340 bands: 478 s on 16 CPU cores (AMD EPYC)
r²SCAN+rVV10, self-consistent (for the charges), in VASP at 600 eV, 60 atoms of F3-2 (P1), 8 k-points, 340 bands: 501 s on 16 CPU cores (AMD EPYC)
r²SCAN+rVV10, ELF of converged orbitals (for the charges), in VASP at 600 eV, 60 atoms of F3-2 (P1), 8 k-points, 340 bands: 11 s on 16 CPU cores (AMD EPYC)
Rough PBE steps, only to start the orbitals (for the charges' error bars), in VASP at 500 eV, 60 atoms of F3-2 (P1), 1 k-point, 340 bands: 100 s on 16 CPU cores (AMD EPYC)
r²SCAN, self-consistent (for the charges' error bars), in VASP at 500 eV, 60 atoms of F3-2 (P1), 1 k-point, 340 bands: 161 s on 16 CPU cores (AMD EPYC)
HSE06, self-consistent from converged r²SCAN orbitals (for the charges' error bars), in VASP at 500 eV, 60 atoms of F3-2 (P1), 1 k-point, 336 bands: 751 s on 16 CPU cores (AMD EPYC)
Bader basins in critic2, 60 atoms of F3-2 (P1), grid 120×144×160: 7.7 s with 16 CPU threads (AMD EPYC)
Hirshfeld charges in critic2, 60 atoms of F3-2 (P1), grid 120×144×160: 19.8 s with 16 CPU threads (AMD EPYC)
